# The defects' optical transitions: LaYb2Ge3F19, polymorph F2

The nominal charges in LaYb2Ge3F19 are La +3, Yb +2, Ge +4 and F -1.

Light moves an electron faster than the atoms can follow. So a defect absorbs at its level's distance from a band plus the energy by which its new charge then relaxes, and emits at that distance less the relaxation of its old one. Each of those relaxation energies needs one charge calculated with the atoms where the other charge had left them.

The supercell of 100 atoms, the settings of VASP's r²SCAN+rVV10+U, the formation energy and the crystal's chemical potentials are those of the native point defects. There the perfect cell's energy was −1116.4213 eV, and the band edges gave E_v = −0.464 eV and a gap of 3.98 eV.

The conduction bottom is a level of single Yb ions. So where a host Yb holds a defect's carrier, a transition level within 0.1 eV of that edge is that of the host's own electrons, which the defect hardly binds. Each charge's carriers may have ended on other ions, so such a level that skips a charge is no sign of a negative U.

In such a cell the atoms screen the old charge q′, and only the electrons screen the new one, q. A unit charge's images cost 0.8075 eV with the electronic permittivity (as DFT gave it for the dielectric response, with principal values of 2.26, 2.27 and 2.31) and 0.2422 eV with the static one, so the relaxed atoms hold a charge p = −q′(1 − 0.2422/0.8075). After Gake, Kumagai, Freysoldt and Oba, the correction is then the old charge's own, less 0.8075(q′ + p)², plus 0.8075(q + p)², less (q + p)C + (q − q′)C′. C is the constant by which the sudden change of potential at the far atoms differs from a point charge's, and C′ is the old charge's such constant, from its table. That point charge is put on the atom with the largest share of the orbital, if that is over a quarter, and otherwise on the defect. A transition's error bar has those two constants' scatter and the two states' change with k. Levels in the gap were taken with common defects first. The list needn't be complete, and some of its defects may be rare.

## The Ge-on-Yb antisite (0/−1)

Among the native defects, the two relaxed states gave these values.

| State | E_defect − E_perfect (eV) | Far atoms' constant (V) | E_corr (eV) | E_f against the pure elements, at E_F = 0 (eV) |
|---|---|---|---|---|
| Ge-on-Yb antisite at 0 | 29.521 | 0.000 | 0.000 | 9.51 |
| Ge-on-Yb antisite at −1 | 31.004 | −0.039 | 0.204 | 11.66 |

At charge 0, with the atoms of charge −1, VASP ended with these iterations and levels, in eV.

```
       N       E                     dE             d eps       ncg     rms          rms(c)
DAV:   1    -0.108538177655E+04   -0.10854E+04   -0.41340E-03  1024   0.405E-01    0.223E-01
DAV:   2    -0.108538185119E+04   -0.74637E-04   -0.95611E-04   960   0.161E-01    0.199E-01
DAV:   3    -0.108538189119E+04   -0.39997E-04   -0.40026E-04   952   0.109E-01
   1 F= -.10853819E+04 E0= -.10853819E+04  d E =-.681242E-13  mag=     8.0000

  free  energy   TOTEN  =     -1085.38189119 eV
  energy  without entropy=    -1085.38189119  energy(sigma->0) =    -1085.38189119

 spin component 1
 k-point     1 :       0.2300   -0.2300   -0.2080
  band No.  band energies     occupation
    397      -1.7620      1.00000
    398      -1.4595      1.00000
    399      -1.1643      1.00000
    400      -1.1156      1.00000
    401      -0.8533      1.00000
    402      -0.7153      1.00000
    403       4.8646      0.00000
    404       4.8984      0.00000
    405       5.0047      0.00000
    406       5.0802      0.00000
    407       5.1423      0.00000
    408       5.1604      0.00000
 spin component 2
 k-point     1 :       0.2300   -0.2300   -0.2080
  band No.  band energies     occupation
    389      -1.8160      1.00000
    390      -1.7554      1.00000
    391      -1.2665      1.00000
    392      -1.0575      1.00000
    393      -0.8302      1.00000
    394      -0.6370      1.00000
    395      -0.4244      0.00000
    396       3.6621      0.00000
    397       3.6697      0.00000
    398       3.6797      0.00000
    399       3.8610      0.00000
    400       4.0352      0.00000
```

This single point took 79 min of wall time on 16 CPU cores. Its potentials at the atoms were these, and are compared with those of the old charge's relaxed cell. Its atoms are F 1 to 76, Ge 77 to 89, La 90 to 93 and Yb 94 to 100.

```
       1 -82.8540       2 -82.8920       3 -82.6669       4 -81.7627       5 -82.6635
       6 -82.5263       7 -82.8104       8 -83.2241       9 -82.7955      10 -82.7347
      11 -83.2359      12 -82.9947      13 -82.9963      14 -82.3056      15 -81.1232
      16 -82.6639      17 -82.8243      18 -82.9016      19 -82.9300      20 -82.5313
      21 -82.0333      22 -82.6849      23 -81.6484      24 -82.7989      25 -82.6972
      26 -82.7311      27 -82.8790      28 -83.2360      29 -82.0942      30 -82.6219
      31 -82.5247      32 -82.7824      33 -83.1413      34 -83.2384      35 -82.7624
      36 -83.0390      37 -83.1422      38 -82.7667      39 -82.7990      40 -82.8110
      41 -82.7969      42 -81.8963      43 -82.6090      44 -82.0186      45 -82.7863
      46 -83.0971      47 -82.9508      48 -83.0916      49 -83.2471      50 -82.7432
      51 -83.0503      52 -82.1088      53 -81.4162      54 -82.4960      55 -82.8232
      56 -82.9585      57 -82.8780      58 -82.4928      59 -82.9890      60 -82.6376
      61 -81.6332      62 -82.5446      63 -82.7628      64 -82.5246      65 -81.8296
      66 -83.1100      67 -82.4051      68 -82.5692      69 -82.5249      70 -82.7584
      71 -82.9290      72 -81.7591      73 -82.6834      74 -82.9484      75 -83.0834
      76 -82.9649      77 -40.2778      78 -39.7088      79 -40.3920      80 -40.0321
      81 -40.2533      82 -39.5442      83 -40.1853      84 -39.5965      85 -40.3835
      86 -40.0237      87 -40.2877      88 -39.4603      89 -41.0907      90-107.3974
      91-107.2592      92-107.3371      93-107.0904      94 -43.2792      95 -43.9531
      96 -43.7594      97 -43.9757      98 -43.9719      99 -43.5769     100 -43.5595
```

Here p = 0.700, and C = 0.101 V with a scatter of 0.078 V, so the correction is 0.204 − 0.8075 × (−0.300)² + 0.8075 × (0.700)² − (0.700)(0.101) − (+1)(−0.039) = +0.495 eV. Charge 0 then relaxes by (−1085.3819 + (0.495)) − (−1086.9003 + (0.000)) = 2.01 eV. At these atoms the hole is spread widely enough to count as a band's, so the defect's own relaxation energy may be larger than this.

At charge −1, with the atoms of charge 0, VASP ended with these iterations and levels, in eV.

```
       N       E                     dE             d eps       ncg     rms          rms(c)
DAV:   1    -0.108352591539E+04   -0.10835E+04   -0.23466E-01  2640   0.309E+00    0.478E+00
DAV:   2    -0.108352326818E+04    0.26472E-02   -0.15715E-02  1440   0.234E+00    0.484E+00
DAV:   3    -0.108351899321E+04    0.42750E-02   -0.76709E-03  1272   0.165E+00    0.452E+00
DAV:   4    -0.108351770196E+04    0.12912E-02   -0.27770E-03   944   0.175E+00
   1 F= -.10835177E+04 E0= -.10835155E+04  d E =-.443240E-02  mag=     7.0000

  free  energy   TOTEN  =     -1083.51770196 eV
  energy  without entropy=    -1083.51326956  energy(sigma->0) =    -1083.51548576

 spin component 1
 k-point     1 :       0.2300   -0.2300   -0.2080
  band No.  band energies     occupation
    397      -1.5568      1.00000
    398      -1.1169      1.00000
    399      -0.8749      1.00000
    400      -0.6096      1.00000
    401      -0.3121      1.00000
    402       3.2671      1.00000
    403       4.7778      0.00000
    404       4.8928      0.00000
    405       4.9339      0.00000
    406       4.9517      0.00000
    407       4.9689      0.00000
    408       4.9840      0.00000
 spin component 2
 k-point     1 :       0.2300   -0.2300   -0.2080
  band No.  band energies     occupation
    390      -1.5361      1.00000
    391      -1.1133      1.00000
    392      -0.8696      1.00000
    393      -0.6061      1.00000
    394      -0.3043      1.00000
    395       3.5922      0.92060
    396       3.6340      0.06136
    397       3.6418      0.01804
    398       3.6787      0.00000
    399       3.8905      0.00000
    400       3.9770      0.00000
    401       4.0332      0.00000
```

This single point took 127 min of wall time on 16 CPU cores. Its potentials at the atoms were these, and are compared with those of the old charge's relaxed cell. Its atoms are F 1 to 76, Ge 77 to 89, La 90 to 93 and Yb 94 to 100.

```
       1 -83.1644       2 -82.5089       3 -83.1072       4 -81.6583       5 -82.8680
       6 -81.3729       7 -83.1354       8 -82.8453       9 -81.8300      10 -83.0471
      11 -83.4935      12 -82.9528      13 -83.2665      14 -82.0530      15 -81.6745
      16 -82.4910      17 -82.9410      18 -83.2549      19 -82.9816      20 -82.8464
      21 -82.3987      22 -82.9040      23 -81.8463      24 -82.9581      25 -82.9423
      26 -82.8416      27 -81.0832      28 -83.0042      29 -82.1094      30 -82.8709
      31 -82.5326      32 -82.7750      33 -82.6502      34 -81.8087      35 -83.0814
      36 -83.2078      37 -83.2037      38 -82.8528      39 -83.0401      40 -82.8809
      41 -82.8286      42 -81.7705      43 -83.0104      44 -82.2030      45 -83.0037
      46 -83.0703      47 -83.2647      48 -81.4999      49 -83.2984      50 -82.9644
      51 -83.3576      52 -82.0373      53 -81.4609      54 -82.9910      55 -83.0399
      56 -82.7883      57 -83.3223      58 -82.9124      59 -81.6662      60 -82.9202
      61 -81.8254      62 -82.9858      63 -82.9736      64 -82.9074      65 -82.1610
      66 -83.1439      67 -81.5485      68 -83.0036      69 -82.3419      70 -83.0831
      71 -82.9623      72 -82.1023      73 -83.0687      74 -83.4935      75 -83.3775
      76 -82.9501      77 -40.5347      78 -38.7575      79 -40.2144      80 -40.3086
      81 -40.4500      82 -39.2237      83 -40.4774      84 -39.2522      85 -40.7882
      86 -40.2086      87 -40.5629      88 -39.4489      89 -37.1887      90-107.4715
      91-107.2522      92-107.6656      93-107.4443      94 -43.5620      95 -43.1272
      96 -43.3667      97 -43.5576      98 -43.1789      99 -43.4851     100 -43.8736
```

Here p = 0.000, and C = −0.161 V with a scatter of 0.213 V, so the correction is 0.000 − 0.8075 × (0.000)² + 0.8075 × (−1.000)² − (−1.000)(−0.161) − (−1)(0.000) = +0.646 eV. Charge −1 then relaxes by (−1083.5155 + (0.646)) − (−1085.4168 + (0.204)) = 2.34 eV.

The level is the difference of the two formation energies, 11.66 − (9.51) = 2.15 eV above the valence band. A carrier spread out at the other charge's atoms, so the marked energies may be only bounds, with no band shape.

| The carrier comes from or goes to the | Zero-phonon line (eV) | Absorption (eV) | Emission (eV) | Width at 300 K (eV) |
|---|---|---|---|---|
| conduction band | 3.98 − 2.15 = 1.83 | 1.83 + 2.01 = 3.84 ± 0.10 or more | 1.83 − 2.34 = −0.51 ± 0.22 (so no light) |  |
| valence band | 2.15 | 2.15 + 2.34 = 4.50 ± 0.22 | 2.15 − 2.01 = 0.14 ± 0.10 or less |  |

## The La interstitial (+2/+1)

Among the native defects, the two relaxed states gave these values.

| State | E_defect − E_perfect (eV) | Far atoms' constant (V) | E_corr (eV) | E_f against the pure elements, at E_F = 0 (eV) |
|---|---|---|---|---|
| La interstitial at +2 | −39.197 | −0.304 | 1.576 | −9.00 |
| La interstitial at +1 | −37.627 | −0.332 | 0.574 | −7.97 |

At charge +2, with the atoms of charge +1, VASP ended with these iterations and levels, in eV.

```
       N       E                     dE             d eps       ncg     rms          rms(c)
DAV:   1    -0.115407499877E+04   -0.11541E+04   -0.78816E-03  1200   0.525E-01    0.753E-01
DAV:   2    -0.115407177064E+04    0.32281E-02   -0.49879E-03  1040   0.243E-01    0.417E-01
DAV:   3    -0.115407381204E+04   -0.20414E-02   -0.12523E-03   992   0.178E-01    0.566E-01
DAV:   4    -0.115407286053E+04    0.95150E-03   -0.46226E-04   960   0.120E-01
   1 F= -.11540729E+04 E0= -.11540709E+04  d E =-.389468E-02  mag=     7.0000

  free  energy   TOTEN  =     -1154.07286053 eV
  energy  without entropy=    -1154.06896586  energy(sigma->0) =    -1154.07091320

 spin component 1
 k-point     1 :       0.2300   -0.2300   -0.2080
  band No.  band energies     occupation
    411      -1.4796      1.00000
    412      -1.2911      1.00000
    413      -0.8912      1.00000
    414      -0.7024      1.00000
    415      -0.4213      1.00000
    416      -0.1958      0.92766
    417      -0.1546      0.07234
    418       5.0196      0.00000
    419       5.0880      0.00000
    420       5.1461      0.00000
    421       5.1816      0.00000
    422       5.2113      0.00000
 spin component 2
 k-point     1 :       0.2300   -0.2300   -0.2080
  band No.  band energies     occupation
    404      -1.2935      1.00000
    405      -1.1967      1.00000
    406      -0.8940      1.00000
    407      -0.7472      1.00000
    408      -0.5188      1.00000
    409      -0.2530      1.00000
    410       4.0118      0.00000
    411       4.0956      0.00000
    412       4.3915      0.00000
    413       4.4711      0.00000
    414       4.5285      0.00000
    415       4.5664      0.00000
```

This single point took 49 min of wall time on 16 CPU cores. Its potentials at the atoms were these, and are compared with those of the old charge's relaxed cell. Its atoms are F 1 to 76, Ge 77 to 88, La 89 to 93 and Yb 94 to 101.

```
       1 -82.5738       2 -82.1936       3 -82.3939       4 -81.3504       5 -82.5974
       6 -81.5913       7 -82.4567       8 -82.6969       9 -82.3438      10 -82.8014
      11 -83.4679      12 -82.1397      13 -82.7772      14 -81.6460      15 -81.2081
      16 -82.4507      17 -82.6317      18 -83.4176      19 -82.4508      20 -81.9039
      21 -82.0748      22 -82.0643      23 -81.6187      24 -82.3055      25 -82.6986
      26 -82.0068      27 -81.2978      28 -82.9345      29 -81.5781      30 -82.1699
      31 -81.9224      32 -82.7494      33 -82.4408      34 -81.2837      35 -82.2527
      36 -82.3979      37 -82.5455      38 -82.3739      39 -82.8712      40 -82.6553
      41 -82.9847      42 -81.1718      43 -82.1228      44 -81.8225      45 -82.7516
      46 -82.9450      47 -82.9931      48 -82.2740      49 -82.8114      50 -82.8996
      51 -83.1048      52 -81.9589      53 -80.6971      54 -82.2056      55 -83.1249
      56 -82.8185      57 -82.4068      58 -82.9331      59 -81.4590      60 -82.8683
      61 -81.4364      62 -83.1853      63 -82.7192      64 -83.0679      65 -81.6282
      66 -82.8708      67 -81.7753      68 -83.0664      69 -82.3408      70 -82.1252
      71 -82.6358      72 -81.3841      73 -83.3182      74 -82.2926      75 -83.4307
      76 -82.7127      77 -39.7823      78 -38.7893      79 -39.9204      80 -39.4268
      81 -39.8405      82 -39.0968      83 -40.3939      84 -39.6746      85 -40.4776
      86 -40.0779      87 -40.3906      88 -39.1922      89-107.0863      90-106.6064
      91-107.1764      92-106.7096      93-107.4576      94 -43.0193      95 -43.5803
      96 -42.8146      97 -43.1065      98 -42.6692      99 -43.4907     100 -42.9922
     101 -43.1732
```

Here p = −0.700, and C = 0.136 V with a scatter of 0.132 V, so the correction is 0.574 − 0.8075 × (0.300)² + 0.8075 × (1.300)² − (1.300)(0.136) − (+1)(−0.332) = +2.020 eV. Charge +2 then relaxes by (−1154.0709 + (2.020)) − (−1155.6182 + (1.576)) = 1.99 eV. At these atoms the hole is spread widely enough to count as a band's, so the defect's own relaxation energy may be larger than this.

At charge +1, with the atoms of charge +2, VASP ended with these iterations and levels, in eV.

```
       N       E                     dE             d eps       ncg     rms          rms(c)
DAV:   1    -0.115196611000E+04   -0.11520E+04   -0.78528E-03  1112   0.385E+00    0.543E-01
DAV:   2    -0.115196593885E+04    0.17115E-03   -0.20789E-03  1008   0.613E-01    0.410E-01
DAV:   3    -0.115196594348E+04   -0.46235E-05   -0.73752E-04   960   0.376E-01
   1 F= -.11519659E+04 E0= -.11519652E+04  d E =-.147787E-02  mag=     8.0000

  free  energy   TOTEN  =     -1151.96594348 eV
  energy  without entropy=    -1151.96446561  energy(sigma->0) =    -1151.96520454

 spin component 1
 k-point     1 :       0.2300   -0.2300   -0.2080
  band No.  band energies     occupation
    412      -1.4480      1.00000
    413      -0.9057      1.00000
    414      -0.5871      1.00000
    415      -0.3993      1.00000
    416       0.0256      1.00000
    417       3.8182      1.00000
    418       4.8763      0.00000
    419       5.0927      0.00000
    420       5.2312      0.00000
    421       5.2587      0.00000
    422       5.3043      0.00000
    423       5.3155      0.00000
 spin component 2
 k-point     1 :       0.2300   -0.2300   -0.2080
  band No.  band energies     occupation
    404      -1.4386      1.00000
    405      -0.9031      1.00000
    406      -0.5842      1.00000
    407      -0.3980      1.00000
    408       0.0288      1.00000
    409       3.9705      0.97822
    410       4.0277      0.02152
    411       4.0482      0.00025
    412       4.2795      0.00000
    413       4.3888      0.00000
    414       4.4265      0.00000
    415       4.5221      0.00000
```

This single point took 110 min of wall time on 16 CPU cores. Its potentials at the atoms were these, and are compared with those of the old charge's relaxed cell. Its atoms are F 1 to 76, Ge 77 to 88, La 89 to 93 and Yb 94 to 101.

```
       1 -82.3890       2 -82.5282       3 -82.5376       4 -81.5648       5 -83.0258
       6 -81.6460       7 -82.6350       8 -82.8879       9 -82.8035      10 -82.0946
      11 -81.1214      12 -82.5352      13 -82.8459      14 -81.6785      15 -81.0722
      16 -83.0705      17 -82.8660      18 -81.2959      19 -82.8213      20 -82.2158
      21 -82.3648      22 -82.4680      23 -81.6286      24 -82.6022      25 -82.5278
      26 -82.4375      27 -81.7510      28 -82.7635      29 -81.6648      30 -82.4511
      31 -82.0161      32 -82.8722      33 -82.7465      34 -81.6589      35 -82.5651
      36 -82.9122      37 -82.8612      38 -82.4227      39 -83.1377      40 -82.3146
      41 -83.3681      42 -81.5652      43 -82.3914      44 -81.7182      45 -83.2332
      46 -82.3773      47 -81.5172      48 -82.6236      49 -83.2114      50 -83.1764
      51 -82.9743      52 -81.9188      53 -81.0769      54 -82.3616      55 -82.8285
      56 -83.0925      57 -81.3994      58 -83.1779      59 -81.9800      60 -83.2723
      61 -81.3340      62 -83.3610      63 -82.9127      64 -83.1373      65 -81.5145
      66 -82.7018      67 -81.8643      68 -83.2405      69 -82.6543      70 -81.4900
      71 -82.4903      72 -81.4940      73 -83.5653      74 -81.0116      75 -83.2951
      76 -82.7258      77 -39.9960      78 -38.9540      79 -40.3148      80 -39.7339
      81 -40.0096      82 -39.2060      83 -40.6989      84 -38.5247      85 -36.5205
      86 -40.4476      87 -40.3686      88 -38.9196      89-106.8628      90-107.0408
      91-107.1181      92-106.8975      93-107.2941      94 -42.7553      95 -43.0617
      96 -43.1306      97 -43.2958      98 -43.0295      99 -43.1652     100 -43.1500
     101 -43.0615
```

Here p = −1.400, and C = −0.094 V with a scatter of 0.067 V, so the correction is 1.576 − 0.8075 × (0.600)² + 0.8075 × (−0.400)² − (−0.400)(−0.094) − (−1)(−0.304) = +1.074 eV. Charge +1 then relaxes by (−1151.9652 + (1.074)) − (−1154.0478 + (0.574)) = 2.58 eV.

The level is the difference of the two formation energies, −7.97 − (−9.00) = 1.03 eV above the valence band. At charge +2 the electron is on a host Ge 3.4 Å away. At charge +1 an electron is on a host Ge 3.7 Å away. A carrier spread out at the other charge's atoms, so the marked energies may be only bounds, with no band shape.

| The carrier comes from or goes to the | Zero-phonon line (eV) | Absorption (eV) | Emission (eV) | Width at 300 K (eV) |
|---|---|---|---|---|
| conduction band | 3.98 − 1.03 = 2.95 | 2.95 + 1.99 = 4.94 ± 0.23 or more | 2.95 − 2.58 = 0.37 ± 0.14 |  |
| valence band | 1.03 | 1.03 + 2.58 = 3.61 ± 0.14 | 1.03 − 1.99 = −0.96 ± 0.23 or less (so no light) |  |

## Limits

Only two points fix each parabola, so a large change of structure is described roughly. No transition's strength was calculated, nor the rate at which it would pass without light, so these are where bands would lie and not how bright they would be. An absorption above the gap would be hidden by the crystal's own. The error bars leave out the cell's size and the functional. The Yb interstitial (+2/+1) and Yb vacancy (−1/−2) are left out, as one of the two states has partly filled orbitals.
